# A pull to the peak of the stress for S1: Ba2Ge3Br16

Its self-consistent runs, the preliminary ones and those for corrections included. Energies and band edges depend on the cutoff and k-points, and different programs and functionals share no zero. A gap that is reported also takes in k-points off these meshes
| Program | Functional | Cutoff (eV) | Cell | Å³/atom | k-points | Energy (eV) | Band edges on its mesh (eV) | Pressure (GPa) | Largest force (eV/Å) |
| --- | --- | --- | --- | --- | --- | --- | --- | --- | --- |
| Our DFT code | r2scan+rvv10 | 500 | Ba4Ge6Br32 | 35.489 | 5 | −139035.55883 | 1.6224 4.2762 | −0.002 | 0.0023 |
| Our DFT code | r2scan+rvv10 | 500 | Ba4Ge6Br32 | 35.489 | 18 | −139035.55918 | 1.6223 4.2762 | −0.002 | 0.0023 |
| Our DFT code | r2scan+rvv10 | 500 | Ba4Ge6Br32 | 35.644 | 7 | −139035.55292 | 1.5847 4.2408 | −0.030 | 0.0010 |
| Our DFT code | r2scan+rvv10 | 500 | Ba4Ge6Br32 | 36.001 | 7 | −139035.54483 | 1.4942 4.1610 | −0.134 | 0.0010 |
| Our DFT code | r2scan+rvv10 | 500 | Ba4Ge6Br32 | 36.001 | 7 | −139035.54530 | 1.4899 4.1622 | −0.131 | 0.0005 |
| Our DFT code | r2scan+rvv10 | 500 | Ba4Ge6Br32 | 35.642 | 7 | −139035.54697 | 1.5999 4.2337 | −0.040 | 0.0006 |
| Our DFT code | r2scan+rvv10 | 500 | Ba4Ge6Br32 | 35.642 | 7 | −139035.54765 | 1.5708 4.2446 | −0.025 | 0.0015 |
| Our DFT code | r2scan+rvv10 | 500 | Ba4Ge6Br32 | 35.642 | 7 | −139035.54694 | 1.5704 4.2440 | −0.022 | 0.0011 |
| Our DFT code | r2scan+rvv10 | 500 | Ba4Ge6Br32 | 35.684 | 7 | −139035.55323 | 1.5742 4.2329 | −0.042 | 0.0013 |
| Our DFT code | r2scan+rvv10 | 500 | Ba4Ge6Br32 | 36.250 | 7 | −139035.47364 | 1.4422 4.1056 | −0.124 | 0.0005 |
| Our DFT code | r2scan+rvv10 | 500 | Ba4Ge6Br32 | 36.335 | 7 | −139035.47424 | 1.4171 4.0884 | −0.146 | 0.0008 |
| Our DFT code | r2scan+rvv10 | 500 | Ba4Ge6Br32 | 37.168 | 7 | −139035.26228 | 1.2339 3.9096 | −0.186 | 0.0008 |
| Our DFT code | r2scan+rvv10 | 500 | Ba4Ge6Br32 | 37.361 | 7 | −139035.26818 | 1.1818 3.8759 | −0.217 | 0.0010 |
| Our DFT code | r2scan+rvv10 | 500 | Ba4Ge6Br32 | 37.394 | 7 | −139035.26915 | 1.1711 3.8720 | −0.216 | 0.0007 |
| Our DFT code | r2scan+rvv10 | 500 | Ba4Ge6Br32 | 37.390 | 7 | −139035.26933 | 1.1713 3.8736 | −0.211 | 0.0007 |
| Our DFT code | r2scan+rvv10 | 500 | Ba4Ge6Br32 | 37.380 | 7 | −139035.26938 | 1.1730 3.8760 | −0.206 | 0.0014 |
| Our DFT code | r2scan+rvv10 | 500 | Ba4Ge6Br32 | 38.391 | 7 | −139035.07436 | 0.9869 3.7023 | −0.100 | 0.0003 |
| Our DFT code | r2scan+rvv10 | 500 | Ba4Ge6Br32 | 38.549 | 7 | −139035.11247 | 0.9439 3.6702 | −0.195 | 0.0004 |
| Our DFT code | r2scan+rvv10 | 500 | Ba4Ge6Br32 | 38.593 | 7 | −139035.14977 | 0.9246 3.6537 | −0.304 | 0.0005 |
| Our DFT code | r2scan+rvv10 | 500 | Ba4Ge6Br32 | 38.559 | 7 | −139035.19428 | 0.9199 3.6467 | −0.415 | 0.0004 |
| Our DFT code | r2scan+rvv10 | 500 | Ba4Ge6Br32 | 38.422 | 7 | −139035.23250 | 0.9373 3.6715 | −0.419 | 0.0009 |
| Our DFT code | r2scan+rvv10 | 500 | Ba4Ge6Br32 | 38.299 | 7 | −139035.24773 | 0.9613 3.6942 | −0.402 | 0.0002 |
| Our DFT code | r2scan+rvv10 | 500 | Ba4Ge6Br32 | 37.644 | 7 | −139035.29348 | 1.1009 3.8160 | −0.283 | 0.0003 |
| Our DFT code | r2scan+rvv10 | 500 | Ba4Ge6Br32 | 37.340 | 7 | −139035.30538 | 1.1756 3.8758 | −0.207 | 0.0002 |
| Our DFT code | r2scan+rvv10 | 500 | Ba4Ge6Br32 | 36.809 | 7 | −139035.32738 | 1.3324 3.9865 | −0.079 | 0.0005 |
| Our DFT code | r2scan+rvv10 | 500 | Ba4Ge6Br32 | 36.045 | 7 | −139035.42634 | 1.5533 4.1455 | −0.048 | 0.0004 |
| Our DFT code | r2scan+rvv10 | 500 | Ba4Ge6Br32 | 35.245 | 7 | −139035.47845 | 1.7235 4.3346 | 0.143 | 0.0004 |
| Our DFT code | r2scan+rvv10 | 500 | Ba4Ge6Br32 | 35.387 | 7 | −139035.53662 | 1.6446 4.3045 | 0.071 | 0.0009 |
| Our DFT code | r2scan+rvv10 | 500 | Ba4Ge6Br32 | 35.798 | 7 | −139035.54829 | 1.5453 4.2056 | −0.071 | 0.0008 |
| Our DFT code | r2scan+rvv10 | 500 | Ba4Ge6Br32 | 36.862 | 7 | −139035.38014 | 1.2858 3.9787 | −0.198 | 0.0005 |
| Our DFT code | r2scan+rvv10 | 500 | Ba4Ge6Br32 | 36.821 | 7 | −139035.38065 | 1.2993 3.9860 | −0.191 | 0.0005 |
| Our DFT code | r2scan+rvv10 | 500 | Ba4Ge6Br32 | 36.820 | 7 | −139035.38077 | 1.3011 3.9859 | −0.192 | 0.0002 |
| Our DFT code | r2scan+rvv10 | 500 | Ba4Ge6Br32 | 37.890 | 7 | −139035.16356 | 1.0790 3.7826 | −0.173 | 0.0006 |
| Our DFT code | r2scan+rvv10 | 500 | Ba4Ge6Br32 | 37.957 | 7 | −139035.19201 | 1.0664 3.7703 | −0.198 | 0.0006 |
| Our DFT code | r2scan+rvv10 | 500 | Ba4Ge6Br32 | 37.955 | 7 | −139035.23294 | 1.0676 3.7612 | −0.284 | 0.0003 |
| Our DFT code | r2scan+rvv10 | 500 | Ba4Ge6Br32 | 37.909 | 7 | −139035.28617 | 1.0689 3.7609 | −0.381 | 0.0004 |
| Our DFT code | r2scan+rvv10 | 500 | Ba4Ge6Br32 | 37.708 | 7 | −139035.33048 | 1.0917 3.8082 | −0.364 | 0.0011 |
| Our DFT code | r2scan+rvv10 | 500 | Ba4Ge6Br32 | 37.523 | 7 | −139035.36032 | 1.1266 3.8436 | −0.346 | 0.0011 |
| Our DFT code | r2scan+rvv10 | 500 | Ba4Ge6Br32 | 36.914 | 7 | −139035.39918 | 1.2640 3.9661 | −0.229 | 0.0007 |
| Our DFT code | r2scan+rvv10 | 500 | Ba4Ge6Br32 | 36.766 | 7 | −139035.40059 | 1.3023 3.9966 | −0.193 | 0.0007 |
| Our DFT code | r2scan+rvv10 | 500 | Ba4Ge6Br32 | 36.722 | 7 | −139035.40060 | 1.3134 4.0056 | −0.182 | 0.0006 |
| Our DFT code | r2scan+rvv10 | 500 | Ba4Ge6Br32 | 37.101 | 7 | −139035.32591 | 1.2336 3.9296 | −0.206 | 0.0004 |
| Our DFT code | r2scan+rvv10 | 500 | Ba4Ge6Br32 | 37.091 | 7 | −139035.32608 | 1.2380 3.9311 | −0.207 | 0.0004 |
| Our DFT code | r2scan+rvv10 | 500 | Ba4Ge6Br32 | 37.117 | 7 | −139035.29904 | 1.2813 3.9242 | −0.172 | 0.0016 |
| Our DFT code | r2scan+rvv10 | 500 | Ba4Ge6Br32 | 37.049 | 7 | −139035.37983 | 1.2746 3.9312 | −0.261 | 0.0004 |
| Our DFT code | r2scan+rvv10 | 500 | Ba4Ge6Br32 | 36.698 | 7 | −139035.43498 | 1.3190 4.0116 | −0.204 | 0.0006 |
| Our DFT code | r2scan+rvv10 | 500 | Ba4Ge6Br32 | 36.640 | 7 | −139035.44312 | 1.3305 4.0241 | −0.196 | 0.0004 |
| Our DFT code | r2scan+rvv10 | 500 | Ba4Ge6Br32 | 36.501 | 7 | −139035.44590 | 1.3669 4.0538 | −0.163 | 0.0012 |
| Our DFT code | r2scan+rvv10 | 500 | Ba4Ge6Br32 | 36.500 | 7 | −139035.44575 | 1.3675 4.0538 | −0.163 | 0.0004 |
